# Core levels in the ground state: BaSrV3PbO9, polymorph F1

The nominal charges in BaSrV3PbO9 are Ba +2, Sr +2, V +4, Pb +2 and O -2.

A core electron's binding energy has two parts: the depth of its level in the ground state, and the energy that the other electrons gain as they screen the hole. Only the first is calculated here. The second differs between sites and between crystals, by as much or more, so these aren't the shifts that a spectrum would show. The levels are from r²SCAN, at a cutoff of 500 eV, on the structure that r²SCAN+rVV10 relaxed, and are repeated in LAK, a meta-GGA of another design, for an error bar.

Too few of the runs with a core hole gave a sound result for any element's line.

Ordering of polymorph F1: F1-79, P4mm, 60 atoms, standing for orderings with 63% of the polymorph's weight at 300 K. Taken as metals: BaSrV3PbO9, Pb.

Spins in F1-79 are collinear and opposed, the lowest order found in this cell; in SrV2O5 are parallel (ferromagnetic), as relaxed, which need not be the lowest order; in VPbO3 are parallel (ferromagnetic), as relaxed, which need not be the lowest order. The atoms of F1-79 stay where they were relaxed with parallel spins, and ± leaves out relaxing them again. A hole's supercell may have them parallel. No phase here has a Hubbard U.

For reference, SrV2O5, Ba3V2O8, VPbO3, Sr3V2O8 and Pb are relaxed in the same way and put through the same calculation. They made up the lowest mixture of competing phases at 0 K in the learned potential of the structure search. DFT may favour another mixture, so a sample that split could hold other phases, with other spectra.

## BaSrV3PbO9, polymorph F1, ordering F1-79

Within 0.02 Å its space group is P4mm, and its cell of 60 atoms has these vectors in Å, which fix x, y and z: a₁ = (5.4869, 0.0000, 0.0000); a₂ = (0.0000, 5.4869, 0.0000); a₃ = (0.0000, 0.0000, 23.1741). Each atom's number in VASP's tables for this cell (a supercell has its own), its site and its fractional coordinates are:

```
  1 O1    0.74789 0.74789 0.32909
  2 O2    0.00000 0.50000 0.24730
  3 O3    0.75094 0.24906 0.67076
  4 O4    0.74879 0.74879 0.49865
  5 O5    0.00000 0.50000 0.41410
  6 O6    0.75265 0.24735 0.83352
  7 O3    0.75094 0.75094 0.67076
  8 O7    0.00000 0.50000 0.58515
  9 O8    0.75088 0.24912 0.00346
 10 O6    0.75265 0.75265 0.83352
 11 O9    0.00000 0.50000 0.75183
 12 O10   0.74878 0.25123 0.16522
 13 O8    0.75088 0.75088 0.00346
 14 O11   0.00000 0.50000 0.91805
 15 O1    0.74789 0.25211 0.32909
 16 O10   0.74878 0.74878 0.16522
 17 O12   0.00000 0.50000 0.08443
 18 O4    0.74879 0.25121 0.49865
 19 O1    0.25211 0.25211 0.32909
 20 O2    0.50000 0.00000 0.24730
 21 O3    0.24906 0.75094 0.67076
 22 O4    0.25121 0.25121 0.49865
 23 O5    0.50000 0.00000 0.41410
 24 O6    0.24735 0.75265 0.83352
 25 O3    0.24906 0.24906 0.67076
 26 O7    0.50000 0.00000 0.58515
 27 O8    0.24912 0.75088 0.00346
 28 O6    0.24735 0.24735 0.83352
 29 O9    0.50000 0.00000 0.75183
 30 O10   0.25123 0.74878 0.16522
 31 O8    0.24912 0.24912 0.00346
 32 O11   0.50000 0.00000 0.91805
 33 O1    0.25211 0.74789 0.32909
 34 O10   0.25123 0.25123 0.16522
 35 O12   0.50000 0.00000 0.08443
 36 O4    0.25121 0.74879 0.49865
 37 V1    0.50000 0.00000 0.33026
 38 V2    0.50000 0.00000 0.49878
 39 V3    0.50000 0.00000 0.66954
 40 V4    0.00000 0.50000 0.83376
 41 V5    0.00000 0.50000 0.00223
 42 V6    0.00000 0.50000 0.16563
 43 V1    0.00000 0.50000 0.33026
 44 V2    0.00000 0.50000 0.49878
 45 V3    0.00000 0.50000 0.66954
 46 V4    0.50000 0.00000 0.83376
 47 V5    0.50000 0.00000 0.00223
 48 V6    0.50000 0.00000 0.16563
 49 Sr1   0.50000 0.50000 0.08414
 50 Sr2   0.50000 0.50000 0.24842
 51 Sr3   0.00000 0.00000 0.75220
 52 Sr4   0.00000 0.00000 0.08376
 53 Ba1   0.50000 0.50000 0.58437
 54 Ba2   0.50000 0.50000 0.91782
 55 Ba3   0.00000 0.00000 0.58436
 56 Ba4   0.00000 0.00000 0.41400
 57 Pb1   0.50000 0.50000 0.75064
 58 Pb2   0.50000 0.50000 0.41515
 59 Pb3   0.00000 0.00000 0.91759
 60 Pb4   0.00000 0.00000 0.24792
```

| Site | Atoms in the cell | Neighbours (within 1.2 times either atom's nearest, as they are or scaled by covalent radii, with no atom but hydrogen between; a cation among anions lists only those) |
| --- | --- | --- |
| O1 | 4 | 2 V at 1.94 Å; 1 Sr at 2.68 Å; 2 Pb at 2.71–2.77 Å; 1 Ba at 2.77 Å |
| O2 | 2 | 2 V at 1.89–1.92 Å; 2 Pb at 2.74 Å; 2 Sr at 2.74 Å |
| O3 | 4 | 2 V at 1.94 Å; 1 Pb at 2.69 Å; 1 Sr at 2.70 Å; 2 Ba at 2.78–2.79 Å |
| O4 | 4 | 2 V at 1.94 Å; 1 Pb at 2.73 Å; 3 Ba at 2.77–2.78 Å |
| O5 | 2 | 2 V at 1.94–1.96 Å; 2 Ba at 2.74 Å; 2 Pb at 2.74 Å |
| O6 | 4 | 2 V at 1.94 Å; 1 Sr at 2.69 Å; 2 Pb at 2.73–2.74 Å; 1 Ba at 2.77 Å |
| O7 | 2 | 2 V at 1.96–2.00 Å; 4 Ba at 2.74 Å |
| O8 | 4 | 2 V at 1.94 Å; 2 Sr at 2.68–2.70 Å; 1 Pb at 2.77 Å; 1 Ba at 2.78 Å |
| O9 | 2 | 2 V at 1.90–1.91 Å; 2 Sr at 2.74 Å; 2 Pb at 2.74 Å |
| O10 | 4 | 2 V at 1.94 Å; 3 Sr at 2.69–2.73 Å; 1 Pb at 2.73 Å |
| O11 | 2 | 2 V at 1.95 Å; 2 Ba at 2.74 Å; 2 Pb at 2.74 Å |
| O12 | 2 | 2 V at 1.88–1.90 Å; 4 Sr at 2.74 Å |
| V1 | 2 | 6 O at 1.92–1.94 Å |
| V2 | 2 | 6 O at 1.94–2.00 Å |
| V3 | 2 | 6 O at 1.91–1.96 Å |
| V4 | 2 | 6 O at 1.90–1.95 Å |
| V5 | 2 | 6 O at 1.90–1.95 Å |
| V6 | 2 | 6 O at 1.88–1.94 Å |
| Sr1 | 1 | 12 O at 2.69–2.74 Å |
| Sr2 | 1 | 12 O at 2.68–2.74 Å |
| Sr3 | 1 | 12 O at 2.69–2.74 Å |
| Sr4 | 1 | 12 O at 2.68–2.74 Å |
| Ba1 | 1 | 12 O at 2.74–2.79 Å |
| Ba2 | 1 | 12 O at 2.74–2.78 Å |
| Ba3 | 1 | 12 O at 2.74–2.78 Å |
| Ba4 | 1 | 12 O at 2.74–2.77 Å |
| Pb1 | 1 | 12 O at 2.69–2.74 Å |
| Pb2 | 1 | 12 O at 2.73–2.77 Å |
| Pb3 | 1 | 12 O at 2.73–2.77 Å |
| Pb4 | 1 | 12 O at 2.71–2.74 Å |

The ground state in r²SCAN, on a 6×6×2 mesh, where the Fermi level is at 7.4187 eV. Its core levels, by atom, are:

```
       N       E                     dE             d eps       ncg     rms          rms(c)
DAV:  28    -0.986174543225E+03    0.29382E-05   -0.45091E-05 25035   0.624E-02
   1 F= -.98617454E+03 E0= -.98613909E+03  d E =-.709091E-01  mag=     3.5114

the core state eigenenergies are
   1-  1s   -511.6712
   2-  1s   -511.7401
   3-  1s   -511.6230
   4-  1s   -511.6117
   5-  1s   -511.4859
   6-  1s   -511.6559
   7-  1s   -511.6230
   8-  1s   -511.2754
   9-  1s   -511.6399
  10-  1s   -511.6559
  11-  1s   -511.5677
  12-  1s   -511.6356
  13-  1s   -511.6399
  14-  1s   -511.5012
  15-  1s   -511.6712
  16-  1s   -511.6356
  17-  1s   -511.7305
  18-  1s   -511.6117
  19-  1s   -511.6712
  20-  1s   -511.7401
  21-  1s   -511.6230
  22-  1s   -511.6117
  23-  1s   -511.4859
  24-  1s   -511.6559
  25-  1s   -511.6230
  26-  1s   -511.2754
  27-  1s   -511.6399
  28-  1s   -511.6559
  29-  1s   -511.5677
  30-  1s   -511.6356
  31-  1s   -511.6399
  32-  1s   -511.5012
  33-  1s   -511.6712
  34-  1s   -511.6356
  35-  1s   -511.7305
  36-  1s   -511.6117
  37-  1s  -5400.4384  2s   -606.4737  2p   -507.6424
  38-  1s  -5400.3480  2s   -606.3419  2p   -507.5140
  39-  1s  -5400.4449  2s   -606.4898  2p   -507.6579
  40-  1s  -5400.4189  2s   -606.4640  2p   -507.6320
  41-  1s  -5400.4656  2s   -606.5108  2p   -507.6788
  42-  1s  -5400.6162  2s   -606.7126  2p   -507.8767
  43-  1s  -5400.4384  2s   -606.4737  2p   -507.6424
  44-  1s  -5400.3480  2s   -606.3419  2p   -507.5140
  45-  1s  -5400.4449  2s   -606.4898  2p   -507.6579
  46-  1s  -5400.4189  2s   -606.4640  2p   -507.6320
  47-  1s  -5400.4656  2s   -606.5108  2p   -507.6788
  48-  1s  -5400.6162  2s   -606.7126  2p   -507.8767
  49-  1s -16006.4266  2s  -2173.3071  2p  -1934.5045  3s   -332.7748  3p   -254.4262
       3d   -124.6827
  50-  1s -16006.3977  2s  -2173.2779  2p  -1934.4755  3s   -332.7429  3p   -254.3943
       3d   -124.6509
  51-  1s -16006.2709  2s  -2173.1521  2p  -1934.3495  3s   -332.6194  3p   -254.2707
       3d   -124.5273
  52-  1s -16006.3878  2s  -2173.2689  2p  -1934.4663  3s   -332.7365  3p   -254.3879
       3d   -124.6445
  53-  1s -37371.0361  2s  -5923.4671  2p  -5316.9164  3s  -1250.7575  3p  -1055.1400
       3d   -771.4035  4s   -238.9504  4p   -175.2503  4d    -82.2401
  54-  1s -37371.0238  2s  -5923.4561  2p  -5316.9052  3s  -1250.7481  3p  -1055.1305
       3d   -771.3939  4s   -238.9436  4p   -175.2438  4d    -82.2343
  55-  1s -37371.1064  2s  -5923.5361  2p  -5316.9855  3s  -1250.8251  3p  -1055.2075
       3d   -771.4712  4s   -239.0159  4p   -175.3157  4d    -82.3051
  56-  1s -37370.9815  2s  -5923.4141  2p  -5316.8631  3s  -1250.7066  3p  -1055.0891
       3d   -771.3524  4s   -238.9032  4p   -175.2035  4d    -82.1943
  57-  1s -88303.8390  2s -15829.0969  2p -13583.8713  3s  -3812.0396  3p  -3166.6000
       3d  -2510.4506  4s   -866.7686  4p   -654.1722  4d   -407.9457  4f   -136.0758
       5p    -80.6908  5p    -80.6908
  58-  1s -88303.9635  2s -15829.2196  2p -13583.9941  3s  -3812.1602  3p  -3166.7205
       3d  -2510.5714  4s   -866.8858  4p   -654.2889  4d   -408.0621  4f   -136.1918
       5p    -80.7987  5p    -80.7987
  59-  1s -88303.9993  2s -15829.2555  2p -13584.0300  3s  -3812.1961  3p  -3166.7563
       3d  -2510.6073  4s   -866.9216  4p   -654.3248  4d   -408.0980  4f   -136.2277
       5p    -80.8346  5p    -80.8346
  60-  1s -88303.9525  2s -15829.2101  2p -13583.9845  3s  -3812.1525  3p  -3166.7128
       3d  -2510.5635  4s   -866.8808  4p   -654.2842  4d   -408.0577  4f   -136.1877
       5p    -80.8011  5p    -80.8011
```

The ground state in LAK, on a 6×6×2 mesh, where the Fermi level is at 7.6680 eV. Its core levels, by atom, are:

```
       N       E                     dE             d eps       ncg     rms          rms(c)
DAV:  41     0.515754106299E+02   -0.25299E-06   -0.11659E-05 19500   0.191E-02
   1 F= 0.51575411E+02 E0= 0.51613908E+02  d E =-.769943E-01  mag=     3.5293

the core state eigenenergies are
   1-  1s   -511.9939
   2-  1s   -512.0790
   3-  1s   -511.9612
   4-  1s   -511.9577
   5-  1s   -511.7640
   6-  1s   -511.9887
   7-  1s   -511.9612
   8-  1s   -511.5740
   9-  1s   -511.9701
  10-  1s   -511.9887
  11-  1s   -511.8887
  12-  1s   -511.9699
  13-  1s   -511.9701
  14-  1s   -511.7915
  15-  1s   -511.9939
  16-  1s   -511.9699
  17-  1s   -512.0861
  18-  1s   -511.9577
  19-  1s   -511.9939
  20-  1s   -512.0790
  21-  1s   -511.9612
  22-  1s   -511.9577
  23-  1s   -511.7640
  24-  1s   -511.9887
  25-  1s   -511.9612
  26-  1s   -511.5740
  27-  1s   -511.9701
  28-  1s   -511.9887
  29-  1s   -511.8887
  30-  1s   -511.9699
  31-  1s   -511.9701
  32-  1s   -511.7915
  33-  1s   -511.9939
  34-  1s   -511.9699
  35-  1s   -512.0861
  36-  1s   -511.9577
  37-  1s  -5409.0291  2s   -610.3557  2p   -511.9541
  38-  1s  -5408.9444  2s   -610.2334  2p   -511.8338
  39-  1s  -5409.0720  2s   -610.4069  2p   -512.0053
  40-  1s  -5409.0359  2s   -610.3698  2p   -511.9680
  41-  1s  -5409.0608  2s   -610.3942  2p   -511.9923
  42-  1s  -5409.2552  2s   -610.6394  2p   -512.2347
  43-  1s  -5409.0291  2s   -610.3557  2p   -511.9541
  44-  1s  -5408.9444  2s   -610.2334  2p   -511.8338
  45-  1s  -5409.0720  2s   -610.4069  2p   -512.0053
  46-  1s  -5409.0359  2s   -610.3698  2p   -511.9680
  47-  1s  -5409.0608  2s   -610.3942  2p   -511.9923
  48-  1s  -5409.2552  2s   -610.6394  2p   -512.2347
  49-  1s -16022.7853  2s  -2181.7936  2p  -1943.9013  3s   -336.6502  3p   -258.0879
       3d   -127.8566
  50-  1s -16022.7669  2s  -2181.7749  2p  -1943.8827  3s   -336.6290  3p   -258.0667
       3d   -127.8355
  51-  1s -16022.6511  2s  -2181.6600  2p  -1943.7677  3s   -336.5166  3p   -257.9543
       3d   -127.7231
  52-  1s -16022.7534  2s  -2181.7622  2p  -1943.8699  3s   -336.6186  3p   -258.0564
       3d   -127.8251
  53-  1s -37397.0001  2s  -5938.3143  2p  -5332.9694  3s  -1256.6031  3p  -1061.2150
       3d   -778.3893  4s   -242.0306  4p   -178.2218  4d    -84.7497
  54-  1s -37396.9866  2s  -5938.3019  2p  -5332.9568  3s  -1256.5922  3p  -1061.2040
       3d   -778.3782  4s   -242.0222  4p   -178.2137  4d    -84.7423
  55-  1s -37397.0735  2s  -5938.3864  2p  -5333.0416  3s  -1256.6741  3p  -1061.2860
       3d   -778.4604  4s   -242.1000  4p   -178.2910  4d    -84.8184
  56-  1s -37396.9464  2s  -5938.2621  2p  -5332.9169  3s  -1256.5531  3p  -1061.1649
       3d   -778.3390  4s   -241.9842  4p   -178.1758  4d    -84.7047
  57-  1s -88338.3792  2s -15851.3986  2p -13608.4119  3s  -3822.1552  3p  -3177.3125
       3d  -2522.4996  4s   -871.5178  4p   -658.8554  4d   -412.7418  4f   -140.3914
       5p    -82.1321  5p    -82.1321
  58-  1s -88338.5105  2s -15851.5282  2p -13608.5416  3s  -3822.2826  3p  -3177.4399
       3d  -2522.6273  4s   -871.6418  4p   -658.9791  4d   -412.8651  4f   -140.5143
       5p    -82.2461  5p    -82.2461
  59-  1s -88338.5491  2s -15851.5668  2p -13608.5801  3s  -3822.3211  3p  -3177.4784
       3d  -2522.6658  4s   -871.6803  4p   -659.0175  4d   -412.9035  4f   -140.5527
       5p    -82.2843  5p    -82.2843
  60-  1s -88338.4986  2s -15851.5178  2p -13608.5311  3s  -3822.2740  3p  -3177.4313
       3d  -2522.6184  4s   -871.6359  4p   -658.9734  4d   -412.8597  4f   -140.5092
       5p    -82.2483  5p    -82.2483
```

A level's depth is the Fermi level less its own energy:

| Site | Shell | Depth in r²SCAN (eV) | Depth in LAK (eV) |
| --- | --- | --- | --- |
| O1 | 1s | 519.090 | 519.662 |
| O2 | 1s | 519.159 | 519.747 |
| O3 | 1s | 519.042 | 519.629 |
| O4 | 1s | 519.030 | 519.626 |
| O5 | 1s | 518.905 | 519.432 |
| O6 | 1s | 519.075 | 519.657 |
| O7 | 1s | 518.694 | 519.242 |
| O8 | 1s | 519.059 | 519.638 |
| O9 | 1s | 518.986 | 519.557 |
| O10 | 1s | 519.054 | 519.638 |
| O11 | 1s | 518.920 | 519.460 |
| O12 | 1s | 519.149 | 519.754 |
| V1 | 2p | 515.061 | 519.622 |
| V2 | 2p | 514.933 | 519.502 |
| V3 | 2p | 515.077 | 519.673 |
| V4 | 2p | 515.051 | 519.636 |
| V5 | 2p | 515.098 | 519.660 |
| V6 | 2p | 515.295 | 519.903 |
| Sr1 | 3d | 132.101 | 135.525 |
| Sr2 | 3d | 132.070 | 135.504 |
| Sr3 | 3d | 131.946 | 135.391 |
| Sr4 | 3d | 132.063 | 135.493 |
| Ba1 | 3d | 778.822 | 786.057 |
| Ba2 | 3d | 778.813 | 786.046 |
| Ba3 | 3d | 778.890 | 786.128 |
| Ba4 | 3d | 778.771 | 786.007 |
| Pb1 | 4f | 143.495 | 148.059 |
| Pb2 | 4f | 143.611 | 148.182 |
| Pb3 | 4f | 143.646 | 148.221 |
| Pb4 | 4f | 143.606 | 148.177 |

## SrV2O5, a competing phase

Within 0.02 Å its space group is Pmmn, and its cell of 16 atoms has these vectors in Å, which fix x, y and z: a₁ = (-3.7100, 0.0000, 0.0000); a₂ = (0.0000, 0.0000, -5.0385); a₃ = (0.0000, -11.1335, 0.0000). Each atom's number in VASP's tables for this cell (a supercell has its own), its site and its fractional coordinates are:

```
  1 O1    0.00000 0.45567 0.50000
  2 O1    0.50000 0.54433 0.00000
  3 O2    0.00000 0.50977 0.82421
  4 O2    0.50000 0.49023 0.67579
  5 O2    0.00000 0.50977 0.17579
  6 O2    0.50000 0.49023 0.32421
  7 O3    0.50000 0.06422 0.13635
  8 O3    0.00000 0.93578 0.36365
  9 O3    0.00000 0.93578 0.63635
 10 O3    0.50000 0.06422 0.86365
 11 V1    0.50000 0.38847 0.84440
 12 V1    0.00000 0.61153 0.65560
 13 V1    0.00000 0.61153 0.34440
 14 V1    0.50000 0.38847 0.15560
 15 Sr1   0.00000 0.86779 0.00000
 16 Sr1   0.50000 0.13221 0.50000
```

| Site | Atoms in the cell | Neighbours (within 1.2 times either atom's nearest, as they are or scaled by covalent radii, with no atom but hydrogen between; a cation among anions lists only those) |
| --- | --- | --- |
| O1 | 2 | 2 V at 1.90 Å; 2 Sr at 2.47 Å |
| O2 | 4 | 3 V at 1.95–1.97 Å; 1 Sr at 2.66 Å |
| O3 | 4 | 1 V at 1.65 Å; 2 Sr at 2.59 Å |
| V1 | 4 | 5 O at 1.65–1.97 Å |
| Sr1 | 2 | 8 O at 2.47–2.66 Å |

The ground state in r²SCAN, on a 6×5×2 mesh, where the highest filled level is at 5.5683 and the lowest empty one at 6.5505 eV. Its core levels, by atom, are:

```
       N       E                     dE             d eps       ncg     rms          rms(c)
DAV:  22    -0.210871926324E+03    0.66042E-06   -0.71725E-06  6720   0.242E-02
   1 F= -.21087193E+03 E0= -.21087193E+03  d E =-.384355E-50  mag=     3.9999

the core state eigenenergies are
   1-  1s   -513.3241
   2-  1s   -513.3241
   3-  1s   -514.0043
   4-  1s   -514.0043
   5-  1s   -514.0043
   6-  1s   -514.0043
   7-  1s   -514.1190
   8-  1s   -514.1190
   9-  1s   -514.1190
  10-  1s   -514.1190
  11-  1s  -5401.7143  2s   -607.6418  2p   -508.8184
  12-  1s  -5401.7143  2s   -607.6418  2p   -508.8184
  13-  1s  -5401.7143  2s   -607.6418  2p   -508.8184
  14-  1s  -5401.7143  2s   -607.6418  2p   -508.8184
  15-  1s -16008.2077  2s  -2175.0976  2p  -1936.2939  3s   -334.5789  3p   -256.2306
       3d   -126.4873
  16-  1s -16008.2077  2s  -2175.0976  2p  -1936.2939  3s   -334.5789  3p   -256.2306
       3d   -126.4873
```

The ground state in LAK, on a 6×5×2 mesh, where the highest filled level is at 5.6508 and the lowest empty one at 6.7971 eV. Its core levels, by atom, are:

```
       N       E                     dE             d eps       ncg     rms          rms(c)
DAV:  22    -0.767786705336E+02    0.83513E-06   -0.11283E-05  6720   0.343E-02
   1 F= -.76778671E+02 E0= -.76778671E+02  d E =-.506314E-20  mag=     4.0000

the core state eigenenergies are
   1-  1s   -513.7501
   2-  1s   -513.7501
   3-  1s   -514.4503
   4-  1s   -514.4503
   5-  1s   -514.4503
   6-  1s   -514.4503
   7-  1s   -514.6689
   8-  1s   -514.6689
   9-  1s   -514.6689
  10-  1s   -514.6689
  11-  1s  -5410.3637  2s   -611.6218  2p   -513.2183
  12-  1s  -5410.3637  2s   -611.6218  2p   -513.2183
  13-  1s  -5410.3637  2s   -611.6218  2p   -513.2183
  14-  1s  -5410.3637  2s   -611.6218  2p   -513.2183
  15-  1s -16024.6085  2s  -2183.6253  2p  -1945.7320  3s   -338.4940  3p   -259.9321
       3d   -129.7011
  16-  1s -16024.6085  2s  -2183.6253  2p  -1945.7320  3s   -338.4940  3p   -259.9321
       3d   -129.7011
```

A level's depth is the highest filled level less its own energy:

| Site | Shell | Depth in r²SCAN (eV) | Depth in LAK (eV) |
| --- | --- | --- | --- |
| O1 | 1s | 518.892 | 519.401 |
| O2 | 1s | 519.573 | 520.101 |
| O3 | 1s | 519.687 | 520.320 |
| V1 | 2p | 514.387 | 518.869 |
| Sr1 | 3d | 132.056 | 135.352 |

## Ba3V2O8, a competing phase

Within 0.02 Å its space group is R-3m, and its cell of 13 atoms has these vectors in Å, which fix x, y and z: a₁ = (-2.8754, 4.9804, 0.0000); a₂ = (2.8754, 4.9804, 0.0000); a₃ = (-2.8754, -1.6601, -7.0981). Each atom's number in VASP's tables for this cell (a supercell has its own), its site and its fractional coordinates are:

```
  1 O1    0.32740 0.34519 0.01779
  2 O1    0.67260 0.65481 0.98221
  3 O2    0.27272 0.96921 0.69649
  4 O2    0.27272 0.45456 0.69649
  5 O2    0.75807 0.96921 0.69649
  6 O2    0.72728 0.03079 0.30351
  7 O2    0.24193 0.03079 0.30351
  8 O2    0.72728 0.54544 0.30351
  9 V1    0.40716 0.18569 0.77854
 10 V1    0.59285 0.81431 0.22147
 11 Ba1   0.79502 0.40997 0.61495
 12 Ba1   0.20498 0.59003 0.38505
 13 Ba2   0.00000 0.00000 0.00000
```

| Site | Atoms in the cell | Neighbours (within 1.2 times either atom's nearest, as they are or scaled by covalent radii, with no atom but hydrogen between; a cation among anions lists only those) |
| --- | --- | --- |
| O1 | 2 | 1 V at 1.70 Å; 1 Ba at 2.61 Å |
| O2 | 6 | 1 V at 1.71 Å; 4 Ba at 2.75–2.93 Å |
| V1 | 2 | 4 O at 1.70–1.71 Å |
| Ba1 | 2 | 10 O at 2.61–2.93 Å |
| Ba2 | 1 | 6 O at 2.75 Å |

The ground state in r²SCAN, on a 5×5×3 mesh, where the highest filled level is at 3.0412 and the lowest empty one at 7.3095 eV. Its core levels, by atom, are:

```
       N       E                     dE             d eps       ncg     rms          rms(c)
DAV:   9    -0.204597944749E+03   -0.27611E-06   -0.12868E-05  3576   0.321E-02
   1 F= -.20459794E+03 E0= -.20459794E+03  d E =-.791847E-15

the core state eigenenergies are
   1-  1s   -513.4170
   2-  1s   -513.4170
   3-  1s   -513.4808
   4-  1s   -513.4808
   5-  1s   -513.4808
   6-  1s   -513.4808
   7-  1s   -513.4808
   8-  1s   -513.4808
   9-  1s  -5401.7993  2s   -608.0723  2p   -509.2228
  10-  1s  -5401.7993  2s   -608.0723  2p   -509.2228
  11-  1s -37374.2238  2s  -5926.6385  2p  -5320.0905  3s  -1253.8924  3p  -1058.2751
       3d   -774.5429  4s   -242.0167  4p   -178.3095  4d    -85.2840
  12-  1s -37374.2238  2s  -5926.6385  2p  -5320.0905  3s  -1253.8924  3p  -1058.2751
       3d   -774.5429  4s   -242.0167  4p   -178.3095  4d    -85.2840
  13-  1s -37374.0934  2s  -5926.5044  2p  -5319.9570  3s  -1253.7500  3p  -1058.1327
       3d   -774.4015  4s   -241.8602  4p   -178.1517  4d    -85.1233
```

The ground state in LAK, on a 5×5×3 mesh, where the highest filled level is at 3.1966 and the lowest empty one at 7.6271 eV. Its core levels, by atom, are:

```
       N       E                     dE             d eps       ncg     rms          rms(c)
DAV:  13     0.216507122782E+02    0.14779E-05   -0.85902E-07  2688   0.141E-02
   1 F= 0.21650712E+02 E0= 0.21650712E+02  d E =-.681671E-50

the core state eigenenergies are
   1-  1s   -513.9217
   2-  1s   -513.9217
   3-  1s   -513.9528
   4-  1s   -513.9553
   5-  1s   -513.9528
   6-  1s   -513.9528
   7-  1s   -513.9528
   8-  1s   -513.9553
   9-  1s  -5410.4820  2s   -612.0425  2p   -513.6273
  10-  1s  -5410.4820  2s   -612.0425  2p   -513.6273
  11-  1s -37400.2632  2s  -5941.5557  2p  -5336.2143  3s  -1259.8010  3p  -1064.4130
       3d   -781.5922  4s   -245.1490  4p   -181.3329  4d    -87.8450
  12-  1s -37400.2632  2s  -5941.5557  2p  -5336.2143  3s  -1259.8010  3p  -1064.4130
       3d   -781.5922  4s   -245.1490  4p   -181.3329  4d    -87.8450
  13-  1s -37400.1431  2s  -5941.4308  2p  -5336.0901  3s  -1259.6662  3p  -1064.2783
       3d   -781.4586  4s   -244.9980  4p   -181.1805  4d    -87.6897
```

A level's depth is the highest filled level less its own energy:

| Site | Shell | Depth in r²SCAN (eV) | Depth in LAK (eV) |
| --- | --- | --- | --- |
| O1 | 1s | 516.458 | 517.118 |
| O2 | 1s | 516.522 | 517.150 |
| V1 | 2p | 512.264 | 516.824 |
| Ba1 | 3d | 777.584 | 784.789 |
| Ba2 | 3d | 777.443 | 784.655 |

## VPbO3, a competing phase

Within 0.02 Å its space group is P4mm, and its cell of 5 atoms has these vectors in Å, which fix x, y and z: a₁ = (3.7862, 0.0000, 0.0000); a₂ = (0.0000, 3.7862, 0.0000); a₃ = (0.0000, 0.0000, 4.6365). Each atom's number in VASP's tables for this cell (a supercell has its own), its site and its fractional coordinates are:

```
  1 O1    0.00000 0.00000 0.20957
  2 O2    0.00000 0.50000 0.68879
  3 O2    0.50000 0.00000 0.68879
  4 V1    0.00000 0.00000 0.56534
  5 Pb1   0.50000 0.50000 0.00772
```

| Site | Atoms in the cell | Neighbours (within 1.2 times either atom's nearest, as they are or scaled by covalent radii, with no atom but hydrogen between; a cation among anions lists only those) |
| --- | --- | --- |
| O1 | 1 | 1 V at 1.65 Å; 4 Pb at 2.84 Å |
| O2 | 2 | 2 V at 1.98 Å; 2 Pb at 2.40 Å |
| V1 | 1 | 5 O at 1.65–1.98 Å |
| Pb1 | 1 | 4 O at 2.40 Å; 4 O at 2.84 Å |

The ground state in r²SCAN, on a 6×6×5 mesh, where the highest filled level is at 5.6900 and the lowest empty one at 6.1598 eV. Its core levels, by atom, are:

```
       N       E                     dE             d eps       ncg     rms          rms(c)
DAV:  18    -0.100837466750E+03    0.45201E-06   -0.40767E-06  4640   0.310E-02
   1 F= -.10083747E+03 E0= -.10083747E+03  d E =-.175352E-26  mag=     1.0000

the core state eigenenergies are
   1-  1s   -514.5805
   2-  1s   -513.6989
   3-  1s   -513.6989
   4-  1s  -5402.0614  2s   -607.9608  2p   -509.1404
   5-  1s -88305.5874  2s -15830.8469  2p -13585.6207  3s  -3813.7953  3p  -3168.3557
       3d  -2512.2059  4s   -868.5298  4p   -655.9336  4d   -409.7074  4f   -137.8382
       5p    -82.4570  5p    -82.4570
```

The ground state in LAK, on a 6×6×5 mesh, where the highest filled level is at 5.8154 and the lowest empty one at 6.4841 eV. Its core levels, by atom, are:

```
       N       E                     dE             d eps       ncg     rms          rms(c)
DAV:  20     0.260542190330E+02    0.28936E-06   -0.21213E-06  3888   0.236E-02
   1 F= 0.26054219E+02 E0= 0.26054219E+02  d E =-.594918E-14  mag=     1.0000

the core state eigenenergies are
   1-  1s   -514.9930
   2-  1s   -514.0287
   3-  1s   -514.0287
   4-  1s  -5410.6455  2s   -611.8751  2p   -513.4741
   5-  1s -88340.0902  2s -15853.1098  2p -13610.1222  3s  -3823.8762  3p  -3179.0337
       3d  -2524.2197  4s   -873.2511  4p   -660.5893  4d   -414.4762  4f   -142.1278
       5p    -83.8943  5p    -83.8943
```

A level's depth is the highest filled level less its own energy:

| Site | Shell | Depth in r²SCAN (eV) | Depth in LAK (eV) |
| --- | --- | --- | --- |
| O1 | 1s | 520.271 | 520.808 |
| O2 | 1s | 519.389 | 519.844 |
| V1 | 2p | 514.830 | 519.289 |
| Pb1 | 4f | 143.528 | 147.943 |

## Sr3V2O8, a competing phase

Within 0.02 Å its space group is P1, and its cell of 13 atoms has these vectors in Å, which fix x, y and z: a₁ = (5.5819, 0.0009, 0.0003); a₂ = (2.7903, 4.8346, 0.0003); a₃ = (2.7904, 1.6117, 6.6911). Each atom's number in VASP's tables for this cell (a supercell has its own), its site and its fractional coordinates are:

```
  1 O1    0.75592 0.23512 0.30224
  2 O2    0.69760 0.76161 0.30345
  3 O3    0.22893 0.70431 0.30224
  4 O4    0.23586 0.76882 0.69308
  5 O5    0.29305 0.24163 0.69432
  6 O6    0.31926 0.32554 0.03203
  7 O7    0.67520 0.68147 0.96419
  8 O8    0.76259 0.29982 0.69307
  9 V1    0.58961 0.59585 0.21676
 10 V2    0.40202 0.40832 0.77946
 11 Sr1   0.79405 0.80034 0.60342
 12 Sr2   0.19760 0.20391 0.39274
 13 Sr3   0.99441 0.00072 0.99806
```

| Site | Atoms in the cell | Neighbours (within 1.2 times either atom's nearest, as they are or scaled by covalent radii, with no atom but hydrogen between; a cation among anions lists only those) |
| --- | --- | --- |
| O1 | 1 | 1 V at 1.71 Å; 3 Sr at 2.59–2.70 Å |
| O2 | 1 | 1 V at 1.71 Å; 3 Sr at 2.58–2.70 Å |
| O3 | 1 | 1 V at 1.71 Å; 3 Sr at 2.59–2.70 Å |
| O4 | 1 | 1 V at 1.71 Å; 3 Sr at 2.59–2.70 Å |
| O5 | 1 | 1 V at 1.71 Å; 3 Sr at 2.59–2.70 Å |
| O6 | 1 | 1 V at 1.69 Å; 1 Sr at 2.41 Å |
| O7 | 1 | 1 V at 1.69 Å; 1 Sr at 2.41 Å |
| O8 | 1 | 1 V at 1.71 Å; 3 Sr at 2.59–2.70 Å |
| V1 | 1 | 4 O at 1.69–1.71 Å |
| V2 | 1 | 4 O at 1.69–1.71 Å |
| Sr1 | 1 | 7 O at 2.41–2.70 Å |
| Sr2 | 1 | 7 O at 2.41–2.70 Å |
| Sr3 | 1 | 6 O at 2.60–2.61 Å |

The ground state in r²SCAN, on a 5×5×4 mesh, where the highest filled level is at 2.7385 and the lowest empty one at 6.8879 eV. Its core levels, by atom, are:

```
       N       E                     dE             d eps       ncg     rms          rms(c)
DAV:   9    -0.180525882614E+03   -0.21702E-05   -0.80263E-06  6720   0.363E-02
   1 F= -.18052588E+03 E0= -.18052588E+03  d E =-.464489E-38

the core state eigenenergies are
   1-  1s   -513.8294
   2-  1s   -513.8313
   3-  1s   -513.8280
   4-  1s   -513.8287
   5-  1s   -513.8271
   6-  1s   -513.7910
   7-  1s   -513.7922
   8-  1s   -513.8301
   9-  1s  -5402.2265  2s   -608.5105  2p   -509.6601
  10-  1s  -5402.2272  2s   -608.5107  2p   -509.6604
  11-  1s -16008.7660  2s  -2175.6464  2p  -1936.8441  3s   -335.1085  3p   -256.7598
       3d   -127.0165
  12-  1s -16008.7657  2s  -2175.6460  2p  -1936.8437  3s   -335.1079  3p   -256.7593
       3d   -127.0160
  13-  1s -16008.9413  2s  -2175.8104  2p  -1937.0100  3s   -335.2452  3p   -256.8961
       3d   -127.1530
```

The ground state in LAK, on a 5×5×4 mesh, where the highest filled level is at 2.8746 and the lowest empty one at 7.1831 eV. Its core levels, by atom, are:

```
       N       E                     dE             d eps       ncg     rms          rms(c)
DAV:  14    -0.397959910571E+02    0.23834E-05   -0.27022E-06  4752   0.249E-02
   1 F= -.39795991E+02 E0= -.39795991E+02  d E =-.399818E-16

the core state eigenenergies are
   1-  1s   -514.3342
   2-  1s   -514.3332
   3-  1s   -514.3332
   4-  1s   -514.3352
   5-  1s   -514.3339
   6-  1s   -514.3185
   7-  1s   -514.3179
   8-  1s   -514.3365
   9-  1s  -5410.9264  2s   -612.4984  2p   -514.0824
  10-  1s  -5410.9293  2s   -612.5005  2p   -514.0846
  11-  1s -16025.1554  2s  -2184.1637  2p  -1946.2717  3s   -339.0147  3p   -260.4524
       3d   -130.2214
  12-  1s -16025.1540  2s  -2184.1624  2p  -1946.2703  3s   -339.0134  3p   -260.4512
       3d   -130.2201
  13-  1s -16025.2769  2s  -2184.2763  2p  -1946.3859  3s   -339.1048  3p   -260.5422
       3d   -130.3113
```

A level's depth is the highest filled level less its own energy:

| Site | Shell | Depth in r²SCAN (eV) | Depth in LAK (eV) |
| --- | --- | --- | --- |
| O1 | 1s | 516.568 | 517.209 |
| O2 | 1s | 516.570 | 517.208 |
| O3 | 1s | 516.567 | 517.208 |
| O4 | 1s | 516.567 | 517.210 |
| O5 | 1s | 516.566 | 517.208 |
| O6 | 1s | 516.530 | 517.193 |
| O7 | 1s | 516.531 | 517.192 |
| O8 | 1s | 516.569 | 517.211 |
| V1 | 2p | 512.399 | 516.957 |
| V2 | 2p | 512.399 | 516.959 |
| Sr1 | 3d | 129.755 | 133.096 |
| Sr2 | 3d | 129.755 | 133.095 |
| Sr3 | 3d | 129.892 | 133.186 |

## Pb, a competing phase

Within 0.02 Å its space group is Fm-3m, and its cell of 1 atom has these vectors in Å, which fix x, y and z: a₁ = (0.0000, 2.4837, 2.4837); a₂ = (2.4837, 0.0000, 2.4837); a₃ = (2.4837, 2.4837, 0.0000). Each atom's number in VASP's tables for this cell (a supercell has its own), its site and its fractional coordinates are:

```
  1 Pb1   0.00000 0.00000 0.00000
```

| Site | Atoms in the cell | Neighbours (within 1.2 times either atom's nearest, as they are or scaled by covalent radii, with no atom but hydrogen between; a cation among anions lists only those) |
| --- | --- | --- |
| Pb1 | 1 | 12 Pb at 3.51 Å |

The ground state in r²SCAN, on a 12×12×12 mesh, where the Fermi level is at 3.6711 eV. Its core levels, by atom, are:

```
       N       E                     dE             d eps       ncg     rms          rms(c)
DAV:   8    -0.560357423324E+02    0.86904E-07   -0.10564E-08  1608   0.167E-03
   1 F= -.56035742E+02 E0= -.56032603E+02  d E =-.627923E-02

the core state eigenenergies are
   1-  1s -88307.9697  2s -15833.2501  2p -13588.0235  3s  -3816.1888  3p  -3170.7488
       3d  -2514.6026  4s   -870.8995  4p   -658.3010  4d   -412.0736  4f   -140.2020
       5p    -84.7373  5p    -84.7373
```

The ground state in LAK, on a 12×12×12 mesh, where the Fermi level is at 4.1165 eV. Its core levels, by atom, are:

```
       N       E                     dE             d eps       ncg     rms          rms(c)
DAV:  11     0.544090527649E+02   -0.81828E-07   -0.14695E-09  1368   0.629E-04
   1 F= 0.54409053E+02 E0= 0.54411875E+02  d E =-.564485E-02

the core state eigenenergies are
   1-  1s -88342.3844  2s -15855.4341  2p -13612.4461  3s  -3826.1866  3p  -3181.3436
       3d  -2526.5341  4s   -875.5342  4p   -662.8701  4d   -416.7559  4f   -144.4046
       5p    -86.1100  5p    -86.1100
```

A level's depth is the Fermi level less its own energy:

| Site | Shell | Depth in r²SCAN (eV) | Depth in LAK (eV) |
| --- | --- | --- | --- |
| Pb1 | 4f | 143.873 | 148.521 |

## Shifts

A shift is a site's depth less the mean of that element's depths in the reference, weighted by atoms.

| Line | Phase | Site | Atoms | Reference | That shell's level, without the hole (eV) |
| --- | --- | --- | --- | --- | --- |
| O 1s | F1-79 | O1 | 4 | SrV2O5 | -0.39 ± 0.01 |
| O 1s | F1-79 | O2 | 2 | SrV2O5 | -0.32 ± 0.02 |
| O 1s | F1-79 | O3 | 4 | SrV2O5 | -0.44 ± 0.02 |
| O 1s | F1-79 | O4 | 4 | SrV2O5 | -0.45 ± 0.03 |
| O 1s | F1-79 | O5 | 2 | SrV2O5 | -0.58 ± 0.04 |
| O 1s | F1-79 | O6 | 4 | SrV2O5 | -0.41 ± 0.02 |
| O 1s | F1-79 | O7 | 2 | SrV2O5 | -0.79 ± 0.02 |
| O 1s | F1-79 | O8 | 4 | SrV2O5 | -0.42 ± 0.01 |
| O 1s | F1-79 | O9 | 2 | SrV2O5 | -0.50 ± <0.01 |
| O 1s | F1-79 | O10 | 4 | SrV2O5 | -0.43 ± 0.02 |
| O 1s | F1-79 | O11 | 2 | SrV2O5 | -0.56 ± 0.03 |
| O 1s | F1-79 | O12 | 2 | SrV2O5 | -0.33 ± 0.04 |
| O 1s | SrV2O5 | O1 | 2 | SrV2O5 | -0.59 ± 0.06 |
| O 1s | SrV2O5 | O2 | 4 | SrV2O5 | +0.09 ± 0.04 |
| O 1s | SrV2O5 | O3 | 4 | SrV2O5 | +0.20 ± 0.07 |
| O 1s | Ba3V2O8 | O1 | 2 | SrV2O5 | -3.02 ± 0.09 |
| O 1s | Ba3V2O8 | O2 | 6 | SrV2O5 | -2.96 ± 0.06 |
| O 1s | VPbO3 | O1 | 1 | SrV2O5 | +0.79 ± 0.03 |
| O 1s | VPbO3 | O2 | 2 | SrV2O5 | -0.09 ± 0.11 |
| O 1s | Sr3V2O8 | O1 | 1 | SrV2O5 | -2.91 ± 0.07 |
| O 1s | Sr3V2O8 | O2 | 1 | SrV2O5 | -2.91 ± 0.07 |
| O 1s | Sr3V2O8 | O3 | 1 | SrV2O5 | -2.92 ± 0.08 |
| O 1s | Sr3V2O8 | O4 | 1 | SrV2O5 | -2.92 ± 0.08 |
| O 1s | Sr3V2O8 | O5 | 1 | SrV2O5 | -2.92 ± 0.08 |
| O 1s | Sr3V2O8 | O6 | 1 | SrV2O5 | -2.95 ± 0.10 |
| O 1s | Sr3V2O8 | O7 | 1 | SrV2O5 | -2.95 ± 0.10 |
| O 1s | Sr3V2O8 | O8 | 1 | SrV2O5 | -2.91 ± 0.08 |
| V 2p | F1-79 | V1 | 2 | SrV2O5 | +0.67 ± 0.08 |
| V 2p | F1-79 | V2 | 2 | SrV2O5 | +0.55 ± 0.09 |
| V 2p | F1-79 | V3 | 2 | SrV2O5 | +0.69 ± 0.11 |
| V 2p | F1-79 | V4 | 2 | SrV2O5 | +0.66 ± 0.10 |
| V 2p | F1-79 | V5 | 2 | SrV2O5 | +0.71 ± 0.08 |
| V 2p | F1-79 | V6 | 2 | SrV2O5 | +0.91 ± 0.12 |
| V 2p | SrV2O5 | V1 | 4 | SrV2O5 | the reference |
| V 2p | Ba3V2O8 | V1 | 2 | SrV2O5 | -2.12 ± 0.08 |
| V 2p | VPbO3 | V1 | 1 | SrV2O5 | +0.44 ± 0.02 |
| V 2p | Sr3V2O8 | V1 | 1 | SrV2O5 | -1.99 ± 0.08 |
| V 2p | Sr3V2O8 | V2 | 1 | SrV2O5 | -1.99 ± 0.08 |
| Sr 3d | F1-79 | Sr1 | 1 | SrV2O5 | +0.05 ± 0.13 |
| Sr 3d | F1-79 | Sr2 | 1 | SrV2O5 | +0.01 ± 0.14 |
| Sr 3d | F1-79 | Sr3 | 1 | SrV2O5 | -0.11 ± 0.15 |
| Sr 3d | F1-79 | Sr4 | 1 | SrV2O5 | +0.01 ± 0.13 |
| Sr 3d | SrV2O5 | Sr1 | 2 | SrV2O5 | the reference |
| Sr 3d | Sr3V2O8 | Sr1 | 1 | SrV2O5 | -2.30 ± 0.04 |
| Sr 3d | Sr3V2O8 | Sr2 | 1 | SrV2O5 | -2.30 ± 0.04 |
| Sr 3d | Sr3V2O8 | Sr3 | 1 | SrV2O5 | -2.16 ± <0.01 |
| Ba 3d | F1-79 | Ba1 | 1 | Ba3V2O8 | +1.29 ± 0.03 |
| Ba 3d | F1-79 | Ba2 | 1 | Ba3V2O8 | +1.28 ± 0.03 |
| Ba 3d | F1-79 | Ba3 | 1 | Ba3V2O8 | +1.35 ± 0.03 |
| Ba 3d | F1-79 | Ba4 | 1 | Ba3V2O8 | +1.23 ± 0.03 |
| Ba 3d | Ba3V2O8 | Ba1 | 2 | Ba3V2O8 | +0.05 ± <0.01 |
| Ba 3d | Ba3V2O8 | Ba2 | 1 | Ba3V2O8 | -0.09 ± 0.01 |
| Pb 4f | F1-79 | Pb1 | 1 | VPbO3 | -0.03 ± 0.15 |
| Pb 4f | F1-79 | Pb2 | 1 | VPbO3 | +0.08 ± 0.16 |
| Pb 4f | F1-79 | Pb3 | 1 | VPbO3 | +0.12 ± 0.16 |
| Pb 4f | F1-79 | Pb4 | 1 | VPbO3 | +0.08 ± 0.16 |
| Pb 4f | VPbO3 | Pb1 | 1 | VPbO3 | the reference |
| Pb 4f | Pb | Pb1 | 1 | VPbO3 | +0.34 ± 0.23 |

## Wall times

Each is the whole time from the start to the converged result. Like runs can differ several times over from one machine to another.

```
VASP, r²SCAN, core levels, BaSrV3PbO9 (F1-79), 60 atoms, 500 eV, 6×6×2 k-points: 30.6 min on 60 virtual CPU cores (AMD EPYC)
VASP, LAK, core levels, BaSrV3PbO9 (F1-79), 60 atoms, 500 eV, 6×6×2 k-points: 111.9 min on 60 virtual CPU cores (AMD EPYC)
VASP, r²SCAN, core levels, SrV2O5, 16 atoms, 500 eV, 6×5×2 k-points: 4.8 min on 16 virtual CPU cores (AMD EPYC)
VASP, LAK, core levels, SrV2O5, 16 atoms, 500 eV, 6×5×2 k-points: 3.6 min on 16 virtual CPU cores (AMD EPYC)
VASP, r²SCAN, core levels, Ba3V2O8, 13 atoms, 500 eV, 5×5×3 k-points: 0.95 min on 16 virtual CPU cores (AMD EPYC)
VASP, LAK, core levels, Ba3V2O8, 13 atoms, 500 eV, 5×5×3 k-points: 2.2 min on 16 virtual CPU cores (AMD EPYC)
VASP, r²SCAN, core levels, VPbO3, 5 atoms, 500 eV, 6×6×5 k-points: 0.78 min on 16 virtual CPU cores (AMD EPYC)
VASP, LAK, core levels, VPbO3, 5 atoms, 500 eV, 6×6×5 k-points: 1.6 min on 16 virtual CPU cores (Intel(R) Xeon(R) Processor @ 2.80GHz)
VASP, r²SCAN, core levels, Sr3V2O8, 13 atoms, 500 eV, 5×5×4 k-points: 2.2 min on 16 virtual CPU cores (AMD EPYC)
VASP, LAK, core levels, Sr3V2O8, 13 atoms, 500 eV, 5×5×4 k-points: 3.5 min on 16 virtual CPU cores (Intel(R) Xeon(R) Processor @ 2.80GHz)
VASP, r²SCAN, core levels, Pb, 1 atoms, 500 eV, 12×12×12 k-points: 0.20 min on 16 virtual CPU cores (AMD EPYC)
VASP, LAK, core levels, Pb, 1 atoms, 500 eV, 12×12×12 k-points: 0.28 min on 16 virtual CPU cores (AMD EPYC)
```
